# Phonons of F1-1 in DFT: Mn2Cu2Sn2O9

Calculated with VASP (r²SCAN+rVV10) and phonopy.

## The displacements

| Run | Atom | Displacement (Å) | Energy above the undisplaced cell (meV) | Restoring force over displacement (eV/Å²) | Electronic steps |
| --- | --- | --- | --- | --- | --- |
| 1 | O 1 | 0.0075 −0.0082 0.0166 | 0.84 | 5.374 | 30 |
| 2 | O 1 | 0.0074 −0.0098 −0.0158 | 4.04 | 19.577 | 33 |
| 3 | O 1 | 0.0099 0.0174 −0.0000 | 1.96 | 9.996 | 31 |
| 4 | O 3 | 0.0075 −0.0082 0.0166 | 3.61 | 17.525 | 34 |
| 5 | O 3 | 0.0074 −0.0098 −0.0158 | 1.97 | 9.470 | 34 |
| 6 | O 3 | 0.0099 0.0174 −0.0000 | 1.56 | 7.535 | 33 |
| 7 | O 5 | 0.0075 −0.0082 0.0166 | 5.18 | 24.136 | 33 |
| 8 | O 5 | 0.0074 −0.0098 −0.0158 | 1.25 | 5.262 | 32 |
| 9 | O 5 | 0.0099 0.0174 −0.0000 | 3.28 | 17.055 | 31 |
| 10 | O 9 | 0.0075 −0.0082 0.0166 | 2.49 | 12.479 | 31 |
| 11 | O 9 | 0.0074 −0.0098 −0.0158 | 1.56 | 7.440 | 32 |
| 12 | O 9 | 0.0099 0.0174 −0.0000 | 2.53 | 13.650 | 32 |
| 13 | O 11 | 0.0075 −0.0082 0.0166 | 2.55 | 12.547 | 34 |
| 14 | O 11 | 0.0074 −0.0098 −0.0158 | 3.48 | 16.670 | 35 |
| 15 | O 11 | 0.0099 0.0174 −0.0000 | 1.86 | 9.764 | 32 |
| 16 | O 13 | 0.0075 −0.0082 0.0166 | 3.37 | 17.222 | 32 |
| 17 | O 13 | 0.0074 −0.0098 −0.0158 | 1.12 | 6.083 | 34 |
| 18 | O 13 | 0.0099 0.0174 −0.0000 | 2.59 | 12.728 | 31 |
| 19 | O 19 | 0.0075 −0.0082 0.0166 | 2.28 | 11.481 | 30 |
| 20 | O 19 | 0.0074 −0.0098 −0.0158 | 2.61 | 13.429 | 34 |
| 21 | O 19 | 0.0099 0.0174 −0.0000 | 3.11 | 15.267 | 32 |
| 22 | O 27 | 0.0075 −0.0082 0.0166 | 1.84 | 9.509 | 34 |
| 23 | O 27 | 0.0074 −0.0098 −0.0158 | 2.10 | 11.178 | 31 |
| 24 | O 27 | 0.0099 0.0174 −0.0000 | 2.89 | 13.782 | 32 |
| 25 | O 29 | 0.0075 −0.0082 0.0166 | 4.24 | 21.628 | 32 |
| 26 | O 29 | 0.0074 −0.0098 −0.0158 | 0.81 | 4.163 | 33 |
| 27 | O 29 | 0.0099 0.0174 −0.0000 | 3.20 | 15.613 | 32 |
| 28 | Mn 37 | 0.0075 −0.0082 0.0166 | 4.90 | 25.410 | 33 |
| 29 | Mn 37 | 0.0074 −0.0098 −0.0158 | 3.12 | 16.124 | 32 |
| 30 | Mn 37 | 0.0099 0.0174 −0.0000 | 4.60 | 23.047 | 30 |
| 31 | Mn 39 | 0.0075 −0.0082 0.0166 | 5.04 | 25.127 | 33 |
| 32 | Mn 39 | 0.0074 −0.0098 −0.0158 | 2.46 | 12.063 | 33 |
| 33 | Mn 39 | 0.0099 0.0174 −0.0000 | 3.03 | 14.991 | 30 |
| 34 | Mn 43 | 0.0075 −0.0082 0.0166 | 4.36 | 21.785 | 34 |
| 35 | Mn 43 | 0.0074 −0.0098 −0.0158 | 2.15 | 10.616 | 32 |
| 36 | Mn 43 | 0.0099 0.0174 −0.0000 | 3.81 | 18.999 | 31 |
| 37 | Cu 45 | 0.0075 −0.0082 0.0166 | 0.99 | 5.253 | 31 |
| 38 | Cu 45 | 0.0074 −0.0098 −0.0158 | 0.96 | 5.662 | 33 |
| 39 | Cu 45 | 0.0099 0.0174 −0.0000 | 3.47 | 15.422 | 32 |
| 40 | Cu 47 | 0.0075 −0.0082 0.0166 | 4.21 | 22.220 | 34 |
| 41 | Cu 47 | 0.0074 −0.0098 −0.0158 | 1.69 | 8.140 | 31 |
| 42 | Cu 47 | 0.0099 0.0174 −0.0000 | 1.16 | 5.929 | 35 |
| 43 | Sn 53 | 0.0075 −0.0082 0.0166 | 4.25 | 21.556 | 32 |
| 44 | Sn 53 | 0.0074 −0.0098 −0.0158 | 5.04 | 24.692 | 29 |
| 45 | Sn 53 | 0.0099 0.0174 −0.0000 | 4.86 | 24.564 | 32 |
| 46 | Sn 57 | 0.0075 −0.0082 0.0166 | 4.32 | 21.736 | 32 |
| 47 | Sn 57 | 0.0074 −0.0098 −0.0158 | 4.03 | 20.094 | 33 |
| 48 | Sn 57 | 0.0099 0.0174 −0.0000 | 5.23 | 26.993 | 32 |
| 49 | O 1 | −0.0075 0.0082 −0.0166 | 1.30 | 5.401 | 33 |
| 50 | O 1 | −0.0074 0.0098 0.0158 | 3.94 | 20.461 | 34 |
| 51 | O 1 | −0.0099 −0.0174 0.0000 | 1.98 | 9.793 | 32 |
| 52 | O 3 | −0.0075 0.0082 −0.0166 | 3.24 | 16.837 | 32 |
| 53 | O 3 | −0.0074 0.0098 0.0158 | 1.78 | 9.326 | 33 |
| 54 | O 3 | −0.0099 −0.0174 0.0000 | 1.49 | 7.691 | 31 |
| 55 | O 5 | −0.0075 0.0082 −0.0166 | 4.34 | 23.487 | 34 |
| 56 | O 5 | −0.0074 0.0098 0.0158 | 0.82 | 5.121 | 29 |
| 57 | O 5 | −0.0099 −0.0174 0.0000 | 3.50 | 16.903 | 33 |
| 58 | O 9 | −0.0075 0.0082 −0.0166 | 2.65 | 13.265 | 33 |
| 59 | O 9 | −0.0074 0.0098 0.0158 | 1.43 | 7.481 | 32 |
| 60 | O 9 | −0.0099 −0.0174 0.0000 | 2.82 | 13.147 | 31 |
| 61 | O 11 | −0.0075 0.0082 −0.0166 | 2.31 | 11.734 | 34 |
| 62 | O 11 | −0.0074 0.0098 0.0158 | 3.33 | 17.361 | 33 |
| 63 | O 11 | −0.0099 −0.0174 0.0000 | 1.98 | 9.445 | 32 |
| 64 | O 13 | −0.0075 0.0082 −0.0166 | 3.43 | 16.836 | 33 |
| 65 | O 13 | −0.0074 0.0098 0.0158 | 1.32 | 6.155 | 33 |
| 66 | O 13 | −0.0099 −0.0174 0.0000 | 2.46 | 12.578 | 32 |
| 67 | O 19 | −0.0075 0.0082 −0.0166 | 2.14 | 10.774 | 30 |
| 68 | O 19 | −0.0074 0.0098 0.0158 | 2.64 | 12.857 | 33 |
| 69 | O 19 | −0.0099 −0.0174 0.0000 | 2.83 | 14.541 | 33 |
| 70 | O 27 | −0.0075 0.0082 −0.0166 | 1.98 | 9.648 | 33 |
| 71 | O 27 | −0.0074 0.0098 0.0158 | 2.54 | 12.088 | 32 |
| 72 | O 27 | −0.0099 −0.0174 0.0000 | 2.50 | 13.230 | 31 |
| 73 | O 29 | −0.0075 0.0082 −0.0166 | 4.30 | 21.186 | 30 |
| 74 | O 29 | −0.0074 0.0098 0.0158 | 0.86 | 4.230 | 30 |
| 75 | O 29 | −0.0099 −0.0174 0.0000 | 2.99 | 15.316 | 33 |
| 76 | Mn 37 | −0.0075 0.0082 −0.0166 | 5.17 | 25.155 | 34 |
| 77 | Mn 37 | −0.0074 0.0098 0.0158 | 3.21 | 15.596 | 32 |
| 78 | Mn 37 | −0.0099 −0.0174 0.0000 | 4.59 | 23.030 | 34 |
| 79 | Cu 45 | −0.0075 0.0082 −0.0166 | 1.07 | 5.155 | 32 |
| 80 | Cu 45 | −0.0074 0.0098 0.0158 | 1.32 | 5.815 | 34 |
| 81 | Cu 45 | −0.0099 −0.0174 0.0000 | 2.74 | 15.704 | 32 |
| 82 | Cu 47 | −0.0075 0.0082 −0.0166 | 4.71 | 22.442 | 33 |
| 83 | Cu 47 | −0.0074 0.0098 0.0158 | 1.55 | 8.194 | 31 |
| 84 | Cu 47 | −0.0099 −0.0174 0.0000 | 1.23 | 5.960 | 33 |
| 85 | Sn 53 | −0.0075 0.0082 −0.0166 | 4.32 | 21.432 | 31 |
| 86 | Sn 53 | −0.0074 0.0098 0.0158 | 4.69 | 24.126 | 32 |
| 87 | Sn 53 | −0.0099 −0.0174 0.0000 | 5.11 | 25.201 | 36 |
| 88 | Sn 57 | −0.0075 0.0082 −0.0166 | 4.45 | 22.176 | 34 |
| 89 | Sn 57 | −0.0074 0.0098 0.0158 | 4.11 | 20.556 | 34 |
| 90 | Sn 57 | −0.0099 −0.0174 0.0000 | 5.63 | 27.480 | 30 |
| 91 | Mn 39 | −0.0075 0.0082 −0.0166 | 5.04 | 25.131 | 32 |
| 92 | Mn 39 | −0.0074 0.0098 0.0158 | 2.46 | 12.068 | 31 |
| 93 | Mn 39 | −0.0099 −0.0174 0.0000 | 3.03 | 14.984 | 33 |
| 94 | Mn 43 | −0.0075 0.0082 −0.0166 | 4.36 | 21.787 | 34 |
| 95 | Mn 43 | −0.0074 0.0098 0.0158 | 2.15 | 10.583 | 34 |
| 96 | Mn 43 | −0.0099 −0.0174 0.0000 | 3.81 | 19.017 | 31 |

## The run that the report quotes

```
DAV:  24    -0.714019074375E+03   -0.18178E-03   -0.19681E-03 21040   0.320E-01    0.211E-01
DAV:  25    -0.714019169906E+03   -0.95531E-04   -0.77805E-04 21064   0.215E-01    0.148E-01
DAV:  26    -0.714019187899E+03   -0.17992E-04   -0.30686E-04 20664   0.174E-01    0.836E-02
DAV:  27    -0.714019182056E+03    0.58432E-05   -0.11807E-04 19624   0.978E-02    0.547E-02
DAV:  28    -0.714019186079E+03   -0.40231E-05   -0.90499E-05 17680   0.658E-02    0.299E-02
DAV:  29    -0.714019188469E+03   -0.23905E-05   -0.28857E-05 13400   0.401E-02    0.293E-02
DAV:  30    -0.714019189452E+03   -0.98284E-06   -0.65059E-06  9832   0.255E-02
   1 F= -.71401919E+03 E0= -.71401804E+03  d E =-.229344E-02  mag=    23.9998
```

```
  FREE ENERGIE OF THE ION-ELECTRON SYSTEM (eV)
  ---------------------------------------------------
  free  energy   TOTEN  =      -714.01918945 eV

  energy  without entropy=     -714.01689601  energy(sigma->0) =     -714.01804273
 POSITION                                       TOTAL-FORCE (eV/Angst)
 -----------------------------------------------------------------------------------
      8.92043      2.30563     -2.74546        -0.002284     -0.001742      0.015898
      6.58188     -1.23150      4.49125         0.006458      0.000941      0.012454
      3.12965     -1.39811     -4.57960        -0.008020      0.003774     -0.001081
      5.37355      3.08830      2.64977        -0.011339     -0.000751     -0.005232
      7.44045      1.49620     -0.40776        -0.022293      0.015135     -0.006513
      1.81939      1.51898     -0.40615        -0.014381      0.023982     -0.011344
      4.66025      1.18594     -4.49446         0.014214      0.008098     -0.023323
      2.32170     -2.35118      2.74224        -0.011756      0.004803     -0.007167
      4.32276     -0.41180     -2.29964         0.010432      0.007275      0.002671
      6.56666      4.07461      4.92973        -0.000240      0.000933     -0.000342
      5.04117     -3.87681      4.65686        -0.000935      0.007116      0.002071
      7.37971     -0.33968     -2.57985        -0.000422      0.008720      0.000914
      5.91607     -1.54079     -4.73153         0.008116      0.007568     -0.004297
      8.15997      2.94562      2.49784         0.001917     -0.004988     -0.001771
      4.67547     -4.12016     -4.93295        -0.103755     -0.092687     -0.045989
      6.91937      0.36624      2.29642        -0.005641     -0.008694     -0.003114
      5.86858     -3.13385     -2.65299         0.012413     -0.009751      0.001296
      8.11248      1.35255      4.57638         0.007127     -0.007924     -0.001329
      4.72366      1.02792      0.24652         0.003510     -0.004507     -0.005157
     10.34472      1.00514      0.24491        -0.002355     -0.047250      0.021014
      9.42274     -1.56454      0.40293        -0.060954     -0.078022     -0.032911
      3.80168     -1.54176      0.40454         0.019742     -0.017427      0.005835
      3.86242      0.29413      2.57663         0.009394     -0.006289     -0.004223
      6.20096      3.83125     -4.66007        -0.005904     -0.033408     -0.004281
      0.89741     -1.05069     -0.24813        -0.015613     -0.013441      0.008956
      6.51847     -1.07347     -0.24974         0.006195      0.004504      0.001792
      4.65867     -4.21851     -0.11442         0.002108     -0.009134     -0.000526
      3.62004      3.82779     -0.12015         0.001436      0.000252      0.007827
      5.25180     -2.46709      2.29806        -0.001454     -0.004358     -0.001448
      7.59035      1.07003     -4.93865        -0.037568     -0.147862      0.044667
      3.08216     -2.99117     -2.50106        -0.005633      0.007626      0.004984
      5.32606      1.49523      4.72831        -0.002780      0.007168      0.006347
      3.65178     -1.11559      4.93543         0.002627      0.006645     -0.001659
      5.99033      2.42153     -2.30127         0.001802      0.002972     -0.003048
      7.62209     -3.87335      0.11693         0.003967      0.016711      0.007591
      6.58346      4.17296      0.11120        -0.004319      0.009235      0.005615
      2.45534     -0.51136      3.60318        -0.017075      0.019941     -0.026845
      4.79388      3.02576     -3.63353         0.000433      0.008523      0.007597
      4.49912     -2.26598     -3.61629        -0.007732     -0.021479     -0.014743
      6.74301      2.22042      3.61308         0.001625     -0.000016     -0.001497
      6.44825     -3.07132      3.63031        -0.017997     -0.002705      0.004404
      8.78679      0.46580     -3.60639         0.032261     -0.011261      0.041803
      1.68859     -2.25459     -3.61549         0.007539     -0.001689     -0.002785
      3.93248      2.23181      3.61388        -0.001985     -0.006384     -0.003231
      6.36770     -5.25010      0.68968        -0.007677     -0.044681     -0.003648
      5.32907      2.79621      0.68395        -0.003389     -0.021217     -0.004589
      2.82322      0.91383      1.04811        -0.020621     -0.014564      0.023010
      8.44429      0.89105      1.04651         0.021433      0.010585      0.006812
      2.79784     -0.93661     -1.04972        -0.009748      0.001658     -0.009072
      8.41891     -0.95938     -1.05133        -0.017688      0.014515     -0.029257
      5.91306     -2.84176     -0.68716         0.003731      0.019714      0.000104
      4.87443      5.20454     -0.69289         0.022491      0.011595     -0.016336
      7.71837      3.25762     -1.42221         0.005473      0.007748     -0.000047
      5.37982     -0.27951      5.81449        -0.006585     -0.006174     -0.000831
      5.86231      0.23395     -5.81771        -0.054378     -0.091559     -0.004655
      3.52376     -3.30317      1.41900         0.007325     -0.006971     -0.007514
      7.67747      2.90801     -5.78515         0.293627      0.473755      0.000679
      5.34884     -0.61175      1.45154         0.001215      0.006409      0.004273
      5.89329      0.56619     -1.45476        -0.013705     -0.002207      0.004938
      3.55474     -2.97093      5.78195        -0.012384      0.001236      0.046254
 -----------------------------------------------------------------------------------
    total drift:                               -0.000124      0.000096      0.000192
```

## Frequencies at the wave vectors that the supercell holds, in THz

(0.500, 0.500, 0.500): 0.37i 2.37 2.47 2.53 2.83 2.96 3.36 3.36 3.43 3.64 3.93 4.15 4.24 4.41 4.56 4.60 4.71 5.09 5.27 5.49 5.62 5.74 5.77 5.83 6.13 6.24 6.34 6.59 6.82 6.85 7.01 7.32 7.36 7.60 7.68 7.79 8.00 8.23 8.64 8.77 8.94 8.96 9.18 9.22 10.00 10.36 10.88 10.98 11.04 11.08 11.40 11.43 12.11 12.11 12.26 12.49 12.92 13.06 13.30 13.55 13.71 13.80 13.82 14.21 14.37 14.83 14.89 15.21 15.48 15.75 15.87 16.17 16.34 16.60 17.09 17.09 17.32 17.42 17.48 18.00 18.02 18.43 18.51 18.68 19.26 19.42 19.91 20.79 21.84 21.87
